# More states and competing phases in DFT: CsRbZn3AuH9

DFT here is VASP in r²SCAN+rVV10.

CsZnH3, as DFT relaxed it:
P21/c; a 6.618, b 5.439, c 11.925, α 90.0, β 116.6, γ 90.0
Cs 4e 0.275 0.754 0.819
Zn 4e 0.127 0.184 0.531
H 4e 0.222 0.277 0.673
H 4e 0.161 0.856 0.541
H 4e 0.224 0.272 0.437
Cs has 10 H at 3.03–3.35 Å; Zn has 4 H at 1.60–1.80 Å.

The relaxation of CsZnH3 on the coarser k-mesh, printed by the script:
step   energy/eV  volume/Å³  force/(eV/Å)  pressure/GPa  cycles
   1  -184.84017    400.858        0.1918        -0.284      10
   2  -184.86028    392.892        0.1917         -0.06      12
   3  -184.88898    385.149        0.0649         0.004      12
   4  -184.89096    383.653        0.0096        -0.014      10

VASP's OSZICAR for CsZnH3, on the final 4×4×2 k-mesh:
       N       E                     dE             d eps       ncg     rms          rms(c)
DAV:   1    -0.185018151550E+03   -0.18502E+03   -0.33558E+00  4112   0.317E+01    0.325E+00
DAV:   2    -0.184890144748E+03    0.12801E+00   -0.11741E+00  4248   0.297E+01    0.203E+00
DAV:   3    -0.184892319844E+03   -0.21751E-02   -0.63990E-02  4616   0.462E+00    0.138E+00
DAV:   4    -0.184892993454E+03   -0.67361E-03   -0.13783E-02  4664   0.200E+00    0.150E-01
DAV:   5    -0.184892817632E+03    0.17582E-03   -0.43511E-03  4536   0.160E+00    0.739E-02
DAV:   6    -0.184892817176E+03    0.45541E-06   -0.38581E-04  4384   0.446E-01    0.352E-02
DAV:   7    -0.184892824159E+03   -0.69832E-05   -0.52931E-05  4016   0.112E-01    0.499E-03
DAV:   8    -0.184892818402E+03    0.57571E-05   -0.29628E-06  2272   0.397E-02
   1 F= -.18489282E+03 E0= -.18489282E+03  d E =-.583224E-11

RbZnH3, as DFT relaxed it:
P21/c; a 6.404, b 5.148, c 11.388, α 90.0, β 116.0, γ 90.0
Rb 4e 0.271 0.756 0.318
Zn 4e 0.142 0.184 0.035
H 4e 0.245 0.273 0.184
H 4e 0.155 0.834 0.040
H 4e 0.252 0.265 0.939
Rb has 10 H at 2.85–3.35 Å; Zn has 4 H at 1.59–1.80 Å.

The relaxation of RbZnH3 on the coarser k-mesh, printed by the script:
step   energy/eV  volume/Å³  force/(eV/Å)  pressure/GPa  cycles
   1  -142.84127    352.711        0.1142        -0.278      11
   2  -142.85823    345.703        0.1116         0.006      15
   3  -142.88806    340.047        0.0367        -0.068      15
   4  -142.89047    335.774        0.0213         0.029      17
   5  -142.89169    337.359        0.0067        -0.012      18

VASP's OSZICAR for RbZnH3, on the final 5×4×3 k-mesh:
       N       E                     dE             d eps       ncg     rms          rms(c)
DAV:   1    -0.142951195148E+03   -0.14295E+03   -0.29287E+00  5648   0.187E+01    0.339E+01
DAV:   2    -0.142890961744E+03    0.60233E-01   -0.61598E-01  5144   0.188E+01    0.196E+01
DAV:   3    -0.142896470194E+03   -0.55085E-02   -0.16706E-01  5728   0.938E+00    0.418E+00
DAV:   4    -0.142889884562E+03    0.65856E-02   -0.58132E-02  5560   0.555E+00    0.541E-01
DAV:   5    -0.142892104162E+03   -0.22196E-02   -0.19664E-02  6304   0.643E-01    0.180E+00
DAV:   6    -0.142892443452E+03   -0.33929E-03   -0.40058E-03  6224   0.491E-01    0.184E+00
DAV:   7    -0.142892430099E+03    0.13353E-04   -0.10421E-03  6272   0.267E-01    0.251E-01
DAV:   8    -0.142892454349E+03   -0.24250E-04   -0.19901E-04  5752   0.105E-01    0.540E-02
DAV:   9    -0.142892462230E+03   -0.78803E-05   -0.38599E-05  4008   0.492E-02    0.127E-01
DAV:  10    -0.142892468371E+03   -0.61416E-05   -0.11836E-05  3120   0.280E-02    0.373E-02
DAV:  11    -0.142892469287E+03   -0.91579E-06   -0.19873E-06  2352   0.144E-02
   1 F= -.14289247E+03 E0= -.14289247E+03  d E =-.186615E-13

Cs3ZnH5, as DFT relaxed it:
I4/mcm; a 8.119, b 8.119, c 12.105, α 90.0, β 90.0, γ 90.0
Cs 8h 0.322 0.178 0.500
Cs 4a 0.000 0.000 0.250
Zn 4b 0.000 0.500 0.250
H 16l 0.883 0.617 0.330
H 4c 0.000 0.000 0.500
Cs has 8 or 10 H at 2.99–3.39 Å; Zn has 4 H at 1.65 Å.

The relaxation of Cs3ZnH5 on the coarser k-mesh, printed by the script:
step   energy/eV  volume/Å³  force/(eV/Å)  pressure/GPa  cycles
   1  -214.87133    410.828        0.0329        -0.411      10
   2   -214.8845    402.665        0.0333        -0.138      11
   3  -214.88796    399.009        0.0035        -0.027      11

VASP's OSZICAR for Cs3ZnH5, on the final 4×4×4 k-mesh:
       N       E                     dE             d eps       ncg     rms          rms(c)
DAV:   1    -0.214943210388E+03   -0.21494E+03   -0.27774E+00  2600   0.179E+01    0.440E+00
DAV:   2    -0.214889208746E+03    0.54002E-01   -0.60824E-01  2944   0.153E+01    0.247E+00
DAV:   3    -0.214888355736E+03    0.85301E-03   -0.37557E-02  2976   0.300E+00    0.159E+00
DAV:   4    -0.214888514273E+03   -0.15854E-03   -0.69482E-03  2608   0.478E-01    0.258E-01
DAV:   5    -0.214888651962E+03   -0.13769E-03   -0.71235E-04  2968   0.335E-01    0.134E-01
DAV:   6    -0.214888660763E+03   -0.88008E-05   -0.12480E-04  2184   0.221E-01    0.300E-02
DAV:   7    -0.214888670845E+03   -0.10083E-04   -0.19891E-05  2120   0.501E-02    0.540E-03
DAV:   8    -0.214888668084E+03    0.27619E-05   -0.38346E-06  1352   0.232E-02
   1 F= -.21488867E+03 E0= -.21488867E+03  d E =-.102027E-14

RbZn9Au4, as DFT relaxed it:
I4/mcm; a 8.719, b 8.719, c 12.652, α 90.0, β 90.0, γ 90.0
Rb 4a 0.000 0.000 0.250
Zn 16k 0.433 0.699 0.500
Zn 4d 0.500 0.000 0.500
Zn 16l 0.881 0.619 0.320
Au 16l 0.323 0.177 0.378
Rb has 24 neighbours at 3.59–3.65 Å; Zn has 12 neighbours at 2.59–3.65 Å; Au has 12 neighbours at 2.61–3.60 Å.

The relaxation of RbZn9Au4 on the coarser k-mesh, printed by the script:
step   energy/eV  volume/Å³  force/(eV/Å)  pressure/GPa  cycles
   1  -585.80191    491.938        0.1168        -1.829      24
   2  -585.89411    481.254        0.0414         0.031      19
   3  -585.89578    481.348         0.014        -0.192      21
   4    -585.896     480.52        0.0055        -0.037      24
   5  -585.83975     480.52        0.0452         0.139      32
   6  -585.84253    480.861        0.0105         0.023      28

VASP's OSZICAR for RbZn9Au4, on the final 5×5×5 k-mesh:
       N       E                     dE             d eps       ncg     rms          rms(c)
DAV:   1    -0.586306733528E+03   -0.58631E+03   -0.78900E+00 12776   0.586E+01    0.302E+01
DAV:   2    -0.585835568499E+03    0.47117E+00   -0.37494E+00 12328   0.452E+01    0.247E+01
DAV:   3    -0.585943380974E+03   -0.10781E+00   -0.13227E+00 12416   0.325E+01    0.559E+00
DAV:   4    -0.585846848030E+03    0.96533E-01   -0.56369E-01 11768   0.272E+01    0.385E+00
DAV:   5    -0.585865588236E+03   -0.18740E-01   -0.19490E-01 14472   0.474E+00    0.163E+00
DAV:   6    -0.585868622327E+03   -0.30341E-02   -0.40723E-02 13624   0.200E+00    0.240E+00
DAV:   7    -0.585869716593E+03   -0.10943E-02   -0.94224E-03 16384   0.722E-01    0.315E+00
DAV:   8    -0.585869401059E+03    0.31553E-03   -0.69827E-03 15352   0.293E+00    0.568E+00
DAV:   9    -0.585869259007E+03    0.14205E-03   -0.32076E-03 15192   0.151E+00    0.683E+00
DAV:  10    -0.585869859179E+03   -0.60017E-03   -0.39478E-03 12608   0.241E+00    0.108E+01
DAV:  11    -0.585870448711E+03   -0.58953E-03   -0.21573E-03 16184   0.492E-01    0.122E+01
DAV:  12    -0.585870204032E+03    0.24468E-03   -0.40252E-04 13456   0.309E-01    0.108E+01
DAV:  13    -0.585869030826E+03    0.11732E-02   -0.23965E-03 10600   0.160E+00    0.638E+00
DAV:  14    -0.585868675477E+03    0.35535E-03   -0.22889E-03 14720   0.550E-01    0.233E+00
DAV:  15    -0.585868419651E+03    0.25583E-03   -0.44517E-04 14424   0.302E-01    0.496E-01
DAV:  16    -0.585868417601E+03    0.20508E-05   -0.15882E-04  9528   0.472E-01    0.402E-02
DAV:  17    -0.585868456599E+03   -0.38999E-04   -0.19127E-04 11344   0.347E-01    0.147E-01
DAV:  18    -0.585868487654E+03   -0.31054E-04   -0.13472E-04 11488   0.231E-01    0.344E-02
DAV:  19    -0.585868492654E+03   -0.50000E-05   -0.17798E-05  5888   0.383E-02
   1 F= -.58586849E+03 E0= -.58584254E+03  d E =-.518991E-01

Zn5Au3, as DFT relaxed it:
I4/mcm; a 9.921, b 9.921, c 5.078, α 90.0, β 90.0, γ 90.0
Zn 16k 0.268 0.577 0.500
Zn 4b 0.000 0.500 0.750
Au 8h 0.832 0.332 0.000
Au 4a 0.000 0.000 0.750
Zn has 6 or 9 neighbours at 2.54–2.96 Å; Au has 10 neighbours at 2.54–2.87 Å.

The relaxation of Zn5Au3 on the coarser k-mesh, printed by the script:
step   energy/eV  volume/Å³  force/(eV/Å)  pressure/GPa  cycles
   1   -384.0624    255.093        0.1203        -2.398      12
   2  -384.14003    249.797        0.0182        -0.043      15
   3  -384.14098    249.614        0.0186        -3.189      12
   4  -384.03682    247.177        0.2339         1.693      19
   5  -384.13799    249.076         0.054         0.246      20
   6  -384.14011    249.242        0.0261         0.387      20
   7  -384.14051    249.607        0.0126         0.208      28
   8  -384.14074    249.564        0.0058         0.311      19
   9  -384.14074    249.579        0.0085         0.204      22
  10  -384.14075    249.599        0.0079         2.169      34
  11  -383.83675      255.6        0.5738        -2.726      14
  12  -384.13497    250.675        0.0904        -0.504      17
  13  -384.13943     250.28        0.0443         -0.36      22
  14  -384.14055    249.761        0.0215         0.206      22
  15  -384.14066    249.939        0.0039         -0.14      19
  16  -384.14059    249.885        0.0063        -3.715      20
  17  -383.86888    242.408         0.747         5.279      14
  18  -384.12932    247.954         0.108         1.488      14
  19  -384.14078    249.614        0.0035         0.151      10
  20  -384.14057    249.911        0.0006         0.068      16

VASP's OSZICAR for Zn5Au3, on the final 7×5×5 k-mesh:
       N       E                     dE             d eps       ncg     rms          rms(c)
DAV:   1    -0.385238517782E+03   -0.38524E+03   -0.73765E+00 18070   0.118E+02    0.137E+01
DAV:   2    -0.384285284523E+03    0.95323E+00   -0.38404E+00 20530   0.607E+01    0.804E+00
DAV:   3    -0.384345687992E+03   -0.60403E-01   -0.98805E-01 24580   0.203E+01    0.283E+00
DAV:   4    -0.384349707485E+03   -0.40195E-02   -0.22109E-01 19410   0.152E+01    0.117E+00
DAV:   5    -0.384350870222E+03   -0.11627E-02   -0.63097E-02 20070   0.806E+00    0.347E-01
DAV:   6    -0.384352429316E+03   -0.15591E-02   -0.26514E-02 19240   0.366E+00    0.238E-01
DAV:   7    -0.384353025745E+03   -0.59643E-03   -0.84004E-03 18480   0.188E+00    0.213E-01
DAV:   8    -0.384353239701E+03   -0.21396E-03   -0.38994E-03 17380   0.213E+00    0.870E-02
DAV:   9    -0.384353058008E+03    0.18169E-03   -0.10796E-03 17110   0.117E+00    0.462E-02
DAV:  10    -0.384353081849E+03   -0.23840E-04   -0.53913E-04 24730   0.392E-01    0.488E-02
DAV:  11    -0.384353099918E+03   -0.18070E-04   -0.97384E-05 15180   0.110E-01    0.630E-02
DAV:  12    -0.384353093109E+03    0.68091E-05   -0.42153E-06  8960   0.552E-02    0.582E-02
DAV:  13    -0.384353046690E+03    0.46420E-04   -0.17556E-05 11740   0.147E-01    0.270E-02
DAV:  14    -0.384353032344E+03    0.14345E-04   -0.24042E-06  8670   0.573E-02    0.157E-02
DAV:  15    -0.384353037884E+03   -0.55401E-05   -0.26335E-06  8670   0.375E-02    0.110E-02
DAV:  16    -0.384353038175E+03   -0.29006E-06   -0.12148E-06  8670   0.151E-02
   1 F= -.38435304E+03 E0= -.38434929E+03  d E =-.749466E-02

Zn8Au3, as DFT relaxed it:
C2/m; a 8.612, b 3.907, c 9.904, α 90.0, β 104.7, γ 90.0
Zn 4i 0.724 0.000 0.087
Zn 4i 0.545 0.000 0.816
Zn 4i 0.822 0.000 0.727
Zn 4i 0.633 0.000 0.454
Au 2a 0.000 0.000 0.000
Au 4i 0.899 0.000 0.356
Zn has 12 neighbours at 2.68–2.80 Å; Au has 12 neighbours at 2.70–2.95 Å.

The relaxation of Zn8Au3 on the coarser k-mesh, printed by the script:
step   energy/eV  volume/Å³  force/(eV/Å)  pressure/GPa  cycles
   1  -217.87446    164.544        0.0806        -2.089      16
   2  -217.92862    162.854         0.055        -1.235      15
   3  -217.93926    160.435        0.0159         0.484      15
   4  -217.94064    161.024        0.0069         0.173      16
   5   -217.9405    161.471        0.0077         -0.13      17
   6  -217.94099    161.277         0.005        -0.203      18
   7   -217.9235    158.783        0.0655         1.216      17
   8  -217.94118    160.997        0.0093         0.149      15
   9  -217.94116    161.115        0.0029         0.132      21
  10  -217.93977    161.709        0.0073        -0.489      19
  11  -217.94104    161.241        0.0015         -0.29      21
  12  -217.94113    161.156        0.0006          0.02      20

VASP's OSZICAR for Zn8Au3, on the final 9×8×4 k-mesh:
       N       E                     dE             d eps       ncg     rms          rms(c)
DAV:   1    -0.218087616739E+03   -0.21809E+03   -0.40218E+00 47520   0.419E+01    0.674E+00
DAV:   2    -0.217922300961E+03    0.16532E+00   -0.13482E+00 40480   0.376E+01    0.396E+00
DAV:   3    -0.217934958722E+03   -0.12658E-01   -0.20557E-01 39800   0.208E+01    0.183E+00
DAV:   4    -0.217930455244E+03    0.45035E-02   -0.58822E-02 36064   0.171E+01    0.155E-01
DAV:   5    -0.217931136181E+03   -0.68094E-03   -0.16516E-02 49880   0.503E+00    0.162E-01
DAV:   6    -0.217931691450E+03   -0.55527E-03   -0.56707E-03 40336   0.108E+00    0.104E-01
DAV:   7    -0.217931740454E+03   -0.49004E-04   -0.10718E-03 31520   0.120E+00    0.689E-02
DAV:   8    -0.217931667609E+03    0.72845E-04   -0.28698E-04 36744   0.113E+00    0.192E-02
DAV:   9    -0.217931674129E+03   -0.65200E-05   -0.11209E-04 48096   0.351E-01    0.221E-02
DAV:  10    -0.217931675053E+03   -0.92380E-06   -0.17278E-05 25248   0.163E-01
   1 F= -.21793168E+03 E0= -.21792692E+03  d E =-.951541E-02

Zn7Au3, as DFT relaxed it:
C2/m; a 13.680, b 3.991, c 5.536, α 90.0, β 100.7, γ 90.0
Zn 2c 0.000 0.000 0.500
Zn 4i 0.200 0.000 0.112
Zn 4i 0.398 0.000 0.691
Zn 4i 0.405 0.000 0.201
Au 2a 0.000 0.000 0.000
Au 4i 0.197 0.000 0.627
Zn has 12 neighbours at 2.65–2.86 Å; Au has 12 neighbours at 2.65–2.97 Å.

The relaxation of Zn7Au3 on the coarser k-mesh, printed by the script:
step   energy/eV  volume/Å³  force/(eV/Å)  pressure/GPa  cycles
   1    -209.148    151.424        0.0617        -2.137      15
   2  -209.18163    150.047        0.0365        -1.181      14
   3  -209.19381    147.862        0.0372         0.723      16
   4  -209.19812    148.539        0.0149         0.005      14
   5  -209.19825    148.583        0.0147         0.172      13
   6   -209.1996    148.889        0.0352        -0.251      15
   7  -209.20176     148.62        0.0239         0.009      17
   8  -209.19705    148.139         0.031           0.3      16
   9  -209.20105    148.536        0.0018        -0.024      16

VASP's OSZICAR for Zn7Au3, on the final 9×6×5 k-mesh:
       N       E                     dE             d eps       ncg     rms          rms(c)
DAV:   1    -0.209309634265E+03   -0.20931E+03   -0.27934E+00 43304   0.491E+01    0.383E+00
DAV:   2    -0.209176868153E+03    0.13277E+00   -0.59120E-01 36952   0.380E+01    0.446E+00
DAV:   3    -0.209190435479E+03   -0.13567E-01   -0.17930E-01 35136   0.720E+00    0.334E+00
DAV:   4    -0.209197776232E+03   -0.73408E-02   -0.43190E-02 29120   0.915E+00    0.115E+00
DAV:   5    -0.209191403385E+03    0.63728E-02   -0.17623E-02 30976   0.906E+00    0.310E-01
DAV:   6    -0.209191057047E+03    0.34634E-03   -0.70685E-03 37072   0.150E+00    0.130E-01
DAV:   7    -0.209191125757E+03   -0.68710E-04   -0.93339E-04 31464   0.626E-01    0.915E-02
DAV:   8    -0.209191130028E+03   -0.42709E-05   -0.18269E-04 37488   0.687E-01    0.603E-02
DAV:   9    -0.209191100459E+03    0.29569E-04   -0.10219E-04 30664   0.410E-01    0.266E-02
DAV:  10    -0.209191100239E+03    0.21952E-06   -0.38118E-05 28144   0.111E-01    0.125E-02
DAV:  11    -0.209191097931E+03    0.23084E-05   -0.13572E-05 21320   0.104E-01
   1 F= -.20919110E+03 E0= -.20918450E+03  d E =-.131859E-01

Zn5Au2, as DFT relaxed it:
C2/c; a 14.050, b 4.481, c 7.276, α 90.0, β 101.7, γ 90.0
Zn 8f 0.427 0.690 0.574
Zn 8f 0.193 0.203 0.286
Zn 4e 0.000 0.688 0.750
Au 8f 0.123 0.306 0.600
Zn has 9 to 12 neighbours at 2.56–2.93 Å; Au has 10 neighbours at 2.56–2.80 Å.

The relaxation of Zn5Au2 on the coarser k-mesh, printed by the script:
step   energy/eV  volume/Å³  force/(eV/Å)  pressure/GPa  cycles
   1  -284.51957     226.94         0.102        -1.543      13
   2  -284.56709    223.798        0.0514        -0.208      16
   3  -284.57113    223.309         0.027         0.172      13
   4  -284.57303    223.691        0.0236        -0.123      12
   5  -284.57642     223.96        0.1436        -0.089      13
   6  -284.59643    224.255        0.1608        -0.269      16
   7  -284.60882    224.486        0.2314        -0.492      13
   8  -284.62658    224.479        0.1842        -0.569      14
   9  -284.65285    224.463        0.0873        -0.338      14
  10  -284.66655    223.742        0.0158        -0.126      15
  11  -284.66766     223.53        0.0083        -0.108      19
  12  -284.66788    223.315         0.003         0.198      25
  13  -284.66776    223.476        0.0027         0.103      22
  14  -284.66772    223.519        0.0014          0.02      21
  15  -284.58632    223.519        0.0799         0.001       9
  16  -284.63733    223.726        0.0629        -0.077      14
  17  -284.68226    223.775        0.0616        -0.021      14
  18  -284.70952    223.782        0.0626        -0.044      13
  19  -284.71845    223.383        0.0369         0.247      14
  20  -284.52929    223.383        0.0624         0.241      13
  21  -284.56868    223.503        0.0415         -0.09      12
  22  -284.57317    223.278        0.0144         0.152      16
  23  -284.57671    223.717        0.0291        -0.146      16
  24  -284.59398    224.279         0.112        -0.207      13
  25  -284.58974    224.733        0.2061        -0.376      14
  26  -284.60303    224.532          0.13        -0.343      15
  27  -284.61258    224.641        0.1641        -0.362      13
  28   -284.6241    224.608        0.1278         0.016      12
  29  -284.64184    225.384        0.0578        -0.474      13
  30  -284.66191    224.942        0.0238        -0.736      14
  31  -284.66658     223.98        0.0164         0.226      60
  32  -284.66637     224.22        0.0111        -0.363      15
  33  -284.66672    224.058        0.0075        -0.268      23
  34   -284.6675      223.7        0.0076        -0.122      23
  35  -284.66785    223.427        0.0053         0.018      17
  36  -284.58633    223.427        0.0831         0.044      13
  37  -284.63722    223.649        0.0659         0.077      14
  38  -284.68198     223.78        0.0616         0.032      16
  39   -284.7096    223.752        0.0615         0.014      14
  40  -284.71888    223.555        0.0286        -0.156      14
  41  -284.72376    223.446        0.0261         0.219      15
  42  -284.72149    223.802        0.0533         0.248      15
  43   -284.7298    223.997        0.0366         0.251      16
  44  -284.73369     223.92         0.032         0.066      15
  45  -284.73569    223.687        0.0168         0.245      15
  46  -284.73427    223.772        0.0216         0.237      14
  47  -284.73628    223.953        0.0103         0.329      13
  48  -284.73565    224.403        0.0174        -0.065      16
  49  -284.73621     224.32         0.005        -0.081      19
  50   -284.7365    224.227        0.0033         0.026      18

VASP's OSZICAR for Zn5Au2, on the final 8×5×5 k-mesh:
       N       E                     dE             d eps       ncg     rms          rms(c)
DAV:   1    -0.284783151767E+03   -0.28478E+03   -0.31092E+00 43965   0.250E+01    0.613E+00
DAV:   2    -0.284741793855E+03    0.41358E-01   -0.53429E-01 36882   0.228E+01    0.395E+00
DAV:   3    -0.284746391478E+03   -0.45976E-02   -0.11938E-01 31608   0.154E+01    0.662E-01
DAV:   4    -0.284742497125E+03    0.38944E-02   -0.37824E-02 31221   0.106E+01    0.981E-02
DAV:   5    -0.284743827297E+03   -0.13302E-02   -0.13491E-02 32517   0.175E+00    0.215E-01
DAV:   6    -0.284743957775E+03   -0.13048E-03   -0.14676E-03 31455   0.484E-01    0.171E-01
DAV:   7    -0.284743961980E+03   -0.42052E-05   -0.37871E-04 31500   0.135E+00    0.835E-02
DAV:   8    -0.284743966493E+03   -0.45129E-05   -0.38960E-04 43317   0.636E-01    0.632E-02
DAV:   9    -0.284743856381E+03    0.11011E-03   -0.38538E-04 30555   0.116E+00    0.297E-02
DAV:  10    -0.284743865855E+03   -0.94734E-05   -0.74892E-05 28836   0.131E-01    0.231E-02
DAV:  11    -0.284743864615E+03    0.12403E-05   -0.56006E-06 14715   0.705E-02
   1 F= -.28474386E+03 E0= -.28473603E+03  d E =-.156629E-01

Zn3Au2, as DFT relaxed it:
Cmcm; a 13.805, b 4.865, c 4.506, α 90.0, β 90.0, γ 90.0
Zn 8g 0.702 0.180 0.250
Zn 4c 0.000 0.308 0.750
Au 8g 0.896 0.800 0.750
Zn has 12 neighbours at 2.68–2.93 Å; Au has 12 neighbours at 2.68–2.98 Å.

The relaxation of Zn3Au2 on the coarser k-mesh, printed by the script:
step   energy/eV  volume/Å³  force/(eV/Å)  pressure/GPa  cycles
   1  -250.71638    153.567        0.1507        -1.694      12
   2  -250.74304    151.226        0.0137         0.105      15
   3  -250.74324    151.314        0.0021         0.104      24

VASP's OSZICAR for Zn3Au2, on the final 8×7×5 k-mesh:
       N       E                     dE             d eps       ncg     rms          rms(c)
DAV:   1    -0.250823788445E+03   -0.25082E+03   -0.23748E+00 25544   0.572E+01    0.839E+00
DAV:   2    -0.250763805916E+03    0.59983E-01   -0.11460E+00 26624   0.425E+01    0.539E+00
DAV:   3    -0.250775543784E+03   -0.11738E-01   -0.15821E-01 27968   0.133E+01    0.143E+00
DAV:   4    -0.250777086090E+03   -0.15423E-02   -0.53385E-02 24088   0.101E+01    0.162E-01
DAV:   5    -0.250778263656E+03   -0.11776E-02   -0.17244E-02 23736   0.401E+00    0.141E-01
DAV:   6    -0.250778825225E+03   -0.56157E-03   -0.81110E-03 17456   0.253E+00    0.872E-02
DAV:   7    -0.250778816165E+03    0.90609E-05   -0.19239E-03 21144   0.128E+00    0.438E-02
DAV:   8    -0.250778884818E+03   -0.68654E-04   -0.78330E-04 24720   0.483E-01    0.708E-02
DAV:   9    -0.250778899581E+03   -0.14763E-04   -0.38405E-05 18984   0.807E-02    0.852E-02
DAV:  10    -0.250778892500E+03    0.70815E-05   -0.16763E-05 14376   0.140E-01    0.713E-02
DAV:  11    -0.250778854242E+03    0.38258E-04   -0.11478E-05 13808   0.179E-01    0.242E-02
DAV:  12    -0.250778851829E+03    0.24128E-05   -0.28536E-06 10664   0.299E-02
   1 F= -.25077885E+03 E0= -.25077284E+03  d E =-.120226E-01
